# A pull to the peak of the stress for S44: KSe5Br3N4O3

Its self-consistent runs, the preliminary ones and those for corrections included. Energies and band edges depend on the cutoff and k-points, and different programs and functionals share no zero. A gap that is reported also takes in k-points off these meshes
| Program | Functional | Cutoff (eV) | Cell | Å³/atom | k-points | Energy (eV) | Band edges on its mesh (eV) | Pressure (GPa) | Largest force (eV/Å) |
| --- | --- | --- | --- | --- | --- | --- | --- | --- | --- |
| Our DFT code | r2scan+rvv10 | 500 | K2N8Se10Br6O6 | 25.489 | 7 | −81084.72332 | 2.3540 3.7709 | 0.000 | 0.0011 |
| Our DFT code | r2scan+rvv10 | 500 | K2N8Se10Br6O6 | 25.489 | 31 | −81084.72351 | 2.3565 3.7662 | 0.000 | 0.0013 |
| Our DFT code | r2scan+rvv10 | 500 | K2N8Se10Br6O6 | 25.600 | 13 | −81084.72048 | 2.3085 3.7336 | −0.046 | 0.0013 |
| Our DFT code | r2scan+rvv10 | 500 | K2N8Se10Br6O6 | 25.857 | 13 | −81084.71678 | 2.2153 3.6605 | −0.124 | 0.0017 |
| Our DFT code | r2scan+rvv10 | 500 | K2N8Se10Br6O6 | 25.857 | 13 | −81084.71803 | 2.2226 3.6554 | −0.106 | 0.0012 |
| Our DFT code | r2scan+rvv10 | 500 | K2N8Se10Br6O6 | 25.599 | 13 | −81084.71908 | 2.3056 3.7329 | −0.058 | 0.0014 |
| Our DFT code | r2scan+rvv10 | 500 | K2N8Se10Br6O6 | 25.599 | 13 | −81084.71933 | 2.3127 3.7397 | −0.055 | 0.0011 |
| Our DFT code | r2scan+rvv10 | 500 | K2N8Se10Br6O6 | 25.599 | 13 | −81084.71640 | 2.3178 3.7476 | −0.052 | 0.0013 |
| Our DFT code | r2scan+rvv10 | 500 | K2N8Se10Br6O6 | 25.574 | 13 | −81084.72066 | 2.3158 3.7379 | −0.037 | 0.0022 |
| Our DFT code | r2scan+rvv10 | 500 | K2N8Se10Br6O6 | 25.809 | 13 | −81084.68010 | 2.2116 3.6569 | −0.139 | 0.0010 |
| Our DFT code | r2scan+rvv10 | 500 | K2N8Se10Br6O6 | 25.819 | 13 | −81084.68032 | 2.2112 3.6565 | −0.140 | 0.0021 |
| Our DFT code | r2scan+rvv10 | 500 | K2N8Se10Br6O6 | 26.107 | 13 | −81084.55871 | 2.0896 3.5574 | −0.260 | 0.0020 |
| Our DFT code | r2scan+rvv10 | 500 | K2N8Se10Br6O6 | 26.109 | 13 | −81084.56021 | 2.0899 3.5644 | −0.267 | 0.0011 |
| Our DFT code | r2scan+rvv10 | 500 | K2N8Se10Br6O6 | 26.126 | 13 | −81084.56024 | 2.0848 3.5601 | −0.267 | 0.0018 |
| Our DFT code | r2scan+rvv10 | 500 | K2N8Se10Br6O6 | 26.386 | 13 | −81084.37674 | 1.9705 3.4639 | −0.351 | 0.0008 |
| Our DFT code | r2scan+rvv10 | 500 | K2N8Se10Br6O6 | 26.479 | 13 | −81084.37741 | 1.9407 3.4420 | −0.373 | 0.0018 |
| Our DFT code | r2scan+rvv10 | 500 | K2N8Se10Br6O6 | 26.789 | 13 | −81084.14170 | 1.8307 3.3366 | −0.427 | 0.0009 |
| Our DFT code | r2scan+rvv10 | 500 | K2N8Se10Br6O6 | 26.966 | 13 | −81084.14308 | 1.7716 3.2719 | −0.461 | 0.0012 |
| Our DFT code | r2scan+rvv10 | 500 | K2N8Se10Br6O6 | 26.961 | 13 | −81084.14352 | 1.7690 3.2570 | −0.459 | 0.0002 |
| Our DFT code | r2scan+rvv10 | 500 | K2N8Se10Br6O6 | 26.941 | 13 | −81084.14759 | 1.7724 3.2317 | −0.455 | 0.0007 |
| Our DFT code | r2scan+rvv10 | 500 | K2N8Se10Br6O6 | 26.840 | 13 | −81084.14666 | 1.8021 3.2503 | −0.437 | 0.0014 |
| Our DFT code | r2scan+rvv10 | 500 | K2N8Se10Br6O6 | 26.885 | 13 | −81084.14777 | 1.7883 3.2416 | −0.441 | 0.0005 |
| Our DFT code | r2scan+rvv10 | 500 | K2N8Se10Br6O6 | 26.917 | 13 | −81084.14761 | 1.7801 3.2351 | −0.443 | 0.0009 |
| Our DFT code | r2scan+rvv10 | 500 | K2N8Se10Br6O6 | 27.071 | 13 | −81084.14474 | 1.7452 3.2148 | −0.470 | 0.0017 |
| Our DFT code | r2scan+rvv10 | 500 | K2N8Se10Br6O6 | 26.946 | 13 | −81084.14786 | 1.7776 3.2319 | −0.447 | 0.0008 |
| Our DFT code | r2scan+rvv10 | 500 | K2N8Se10Br6O6 | 26.945 | 13 | −81084.14831 | 1.7817 3.2343 | −0.452 | 0.0003 |
| Our DFT code | r2scan+rvv10 | 500 | K2N8Se10Br6O6 | 26.883 | 13 | −81084.14750 | 1.8076 3.2570 | −0.457 | 0.0013 |
| Our DFT code | r2scan+rvv10 | 500 | K2N8Se10Br6O6 | 26.892 | 13 | −81084.14879 | 1.8014 3.2492 | −0.451 | 0.0010 |
| Our DFT code | r2scan+rvv10 | 500 | K2N8Se10Br6O6 | 27.226 | 13 | −81083.88139 | 1.6578 3.1403 | −0.409 | 0.0007 |
| Our DFT code | r2scan+rvv10 | 500 | K2N8Se10Br6O6 | 27.362 | 13 | −81083.90568 | 1.6170 3.0748 | −0.444 | 0.0019 |
| Our DFT code | r2scan+rvv10 | 500 | K2N8Se10Br6O6 | 27.222 | 13 | −81083.90888 | 1.6560 3.1002 | −0.419 | 0.0006 |
| Our DFT code | r2scan+rvv10 | 500 | K2N8Se10Br6O6 | 27.163 | 13 | −81083.91045 | 1.6805 3.1139 | −0.414 | 0.0008 |
| Our DFT code | r2scan+rvv10 | 500 | K2N8Se10Br6O6 | 26.741 | 13 | −81083.92870 | 1.8292 3.2482 | −0.349 | 0.0006 |
| Our DFT code | r2scan+rvv10 | 500 | K2N8Se10Br6O6 | 26.314 | 13 | −81083.99549 | 1.9613 3.4059 | −0.259 | 0.0008 |
| Our DFT code | r2scan+rvv10 | 500 | K2N8Se10Br6O6 | 25.984 | 13 | −81083.98385 | 2.0450 3.5263 | −0.157 | 0.0016 |
| Our DFT code | r2scan+rvv10 | 500 | K2N8Se10Br6O6 | 26.637 | 13 | −81084.00594 | 1.8621 3.3424 | −0.319 | 0.0014 |
| Our DFT code | r2scan+rvv10 | 500 | K2N8Se10Br6O6 | 26.645 | 13 | −81084.00774 | 1.8670 3.3446 | −0.312 | 0.0008 |
| Our DFT code | r2scan+rvv10 | 500 | K2N8Se10Br6O6 | 26.590 | 13 | −81084.00614 | 1.9157 3.3730 | −0.271 | 0.0019 |
| Our DFT code | r2scan+rvv10 | 500 | K2N8Se10Br6O6 | 26.581 | 13 | −81084.01189 | 1.9004 3.3792 | −0.276 | 0.0027 |
| Our DFT code | r2scan+rvv10 | 500 | K2N8Se10Br6O6 | 26.513 | 13 | −81084.01352 | 1.9245 3.4086 | −0.253 | 0.0012 |
| Our DFT code | r2scan+rvv10 | 500 | K2N8Se10Br6O6 | 26.273 | 13 | −81084.01580 | 2.0302 3.5304 | −0.186 | 0.0022 |
| Our DFT code | r2scan+rvv10 | 500 | K2N8Se10Br6O6 | 26.695 | 13 | −81084.26454 | 1.8705 3.3143 | −0.408 | 0.0007 |
| Our DFT code | r2scan+rvv10 | 500 | K2N8Se10Br6O6 | 26.762 | 13 | −81084.26880 | 1.8486 3.3105 | −0.443 | 0.0013 |
| Our DFT code | r2scan+rvv10 | 500 | K2N8Se10Br6O6 | 26.654 | 13 | −81084.26978 | 1.8826 3.3338 | −0.421 | 0.0005 |
| Our DFT code | r2scan+rvv10 | 500 | K2N8Se10Br6O6 | 27.066 | 13 | −81084.02501 | 1.7274 3.1676 | −0.441 | 0.0007 |
| Our DFT code | r2scan+rvv10 | 500 | K2N8Se10Br6O6 | 27.089 | 13 | −81084.02523 | 1.7199 3.1625 | −0.444 | 0.0010 |
| Our DFT code | r2scan+rvv10 | 500 | K2N8Se10Br6O6 | 26.774 | 13 | −81084.21042 | 1.8423 3.2911 | −0.440 | 0.0011 |
